# Phonons of V7Sn in DFT: AcV9Sn2

Calculated with VASP (r²SCAN+rVV10) and phonopy.

## The displacements

| Run | Atom | Displacement (Å) | Energy above the undisplaced cell (meV) | Restoring force over displacement (eV/Å²) | Electronic steps |
| --- | --- | --- | --- | --- | --- |
| 1 | V 1 | −0.0101 −0.0140 0.0100 | 1.82 | 10.807 | 30 |
| 2 | V 9 | 0.0165 0.0114 0.0000 | 1.80 | 10.896 | 30 |
| 3 | V 9 | 0.0000 −0.0114 0.0164 | 2.06 | 7.829 | 29 |
| 4 | V 25 | −0.0101 −0.0140 0.0100 | 2.33 | 10.819 | 30 |
| 5 | V 29 | −0.0101 −0.0140 0.0100 | 1.84 | 9.891 | 30 |
| 6 | V 37 | 0.0165 0.0114 0.0000 | 1.92 | 8.117 | 29 |
| 7 | V 37 | 0.0000 −0.0114 0.0164 | 2.01 | 13.086 | 30 |
| 8 | Sn 57 | −0.0101 −0.0140 0.0100 | 2.62 | 12.342 | 29 |
| 9 | V 1 | 0.0101 0.0140 −0.0100 | 2.52 | 10.731 | 29 |
| 10 | V 9 | −0.0165 −0.0114 0.0000 | 2.53 | 10.620 | 29 |
| 11 | V 9 | 0.0000 0.0114 −0.0164 | 1.09 | 7.782 | 29 |
| 12 | V 25 | 0.0101 0.0140 −0.0100 | 1.99 | 10.771 | 29 |
| 13 | V 29 | 0.0101 0.0140 −0.0100 | 2.14 | 9.857 | 29 |
| 14 | V 37 | −0.0165 −0.0114 0.0000 | 1.35 | 8.086 | 30 |
| 15 | V 37 | 0.0000 0.0114 −0.0164 | 3.35 | 13.473 | 30 |
| 16 | Sn 57 | 0.0101 0.0140 −0.0100 | 2.32 | 12.286 | 30 |

## The run that the report quotes

```
DAV:  24    -0.108443322136E+04   -0.12763E-04   -0.12682E-04  8600   0.367E-02    0.148E-03
DAV:  25    -0.108443323033E+04   -0.89773E-05   -0.86672E-05  8360   0.327E-02    0.129E-03
DAV:  26    -0.108443323592E+04   -0.55874E-05   -0.59041E-05  8024   0.277E-02    0.766E-04
DAV:  27    -0.108443323966E+04   -0.37403E-05   -0.40454E-05  7760   0.226E-02    0.127E-03
DAV:  28    -0.108443324228E+04   -0.26189E-05   -0.27986E-05  7600   0.209E-02    0.744E-04
DAV:  29    -0.108443324410E+04   -0.18172E-05   -0.19353E-05  7472   0.170E-02    0.601E-04
DAV:  30    -0.108443324539E+04   -0.12877E-05   -0.13406E-05  7328   0.163E-02
   1 F= -.10844332E+04 E0= -.10842953E+04  d E =-.275804E+00
```

```
  FREE ENERGIE OF THE ION-ELECTRON SYSTEM (eV)
  ---------------------------------------------------
  free  energy   TOTEN  =     -1084.43324539 eV

  energy  without entropy=    -1084.15744152  energy(sigma->0) =    -1084.29534345
 POSITION                                       TOTAL-FORCE (eV/Angst)
 -----------------------------------------------------------------------------------
      1.08856     -9.03187      3.21790        -0.002060     -0.000248      0.020611
      5.44281     -3.01062     -5.41067         0.002060     -0.000248      0.020611
      1.08856     -3.01062      3.21790         0.002837     -0.001351      0.019453
      5.44281     -3.01062      3.21790        -0.002837     -0.001351      0.019453
      3.26569     -3.01062     -3.21790         0.000000      0.005663     -0.029331
      7.61993     -3.01062     -3.21790         0.003845     -0.001655     -0.020935
      3.26569     -3.01062      5.41067         0.000000     -0.002461     -0.021288
      7.61993      3.01062     -3.21790        -0.003845     -0.001655     -0.020935
      3.26569     -1.69246     -5.42376         0.000000      0.024063     -0.016306
      7.61993     -1.69246     -5.42376        -0.000763      0.026445     -0.006431
      3.26569     -1.69246      3.20481         0.000000      0.018519     -0.018675
      7.61993     -1.69246      3.20481         0.000763      0.026445     -0.006431
      3.26569     -4.32878     -5.42376         0.000000     -0.025265     -0.004403
      7.61993      1.69246      3.20481        -0.000903     -0.026417     -0.008696
      3.26569     -4.32878      3.20481         0.000000     -0.034775      0.012613
      7.61993     -4.32878      3.20481         0.000903     -0.026417     -0.008696
      1.08856     -1.69246     -3.20481         0.002012      0.027783      0.003854
      5.44281     -1.69246     -3.20481        -0.002012      0.027783      0.003854
      1.08856     -7.71371     -3.20481         0.000593      0.027529      0.008241
      5.44281     -1.69246      5.42376        -0.000593      0.027529      0.008241
      1.08856     -4.32878     -3.20481        -0.003592     -0.024962      0.009722
      5.44281     -4.32878     -3.20481         0.003592     -0.024962      0.009722
      1.08856     -4.32878      5.42376        -0.005866     -0.020234      0.004910
      5.44281     -4.32878      5.42376         0.005866     -0.020234      0.004910
      1.08856     -3.01062     -1.06854         0.013279      0.008793     -0.027084
      5.44281     -3.01062     -1.06854        -0.013279      0.008793     -0.027084
      1.08856     -9.03187     -1.06854        -0.001082      0.002682     -0.021412
      5.44281      3.01062     -1.06854         0.001082      0.002682     -0.021412
      3.26569     -0.00000      1.07452         0.000000     -0.004646     -0.013519
      7.61993     -0.00000      1.07452        -0.000809     -0.002893      0.012185
      3.26569     -6.02125      1.07452         0.000000      0.004268      0.008263
      7.61993     -6.02125      1.07452         0.000809     -0.002893      0.012185
      3.26569     -9.03187      1.06854         0.000000      0.003917      0.022835
      7.61993      3.01062      1.06854         0.002087      0.001087      0.021977
      3.26569     -3.01062      1.06854         0.000000      0.040492     -0.027973
      7.61993     -3.01062      1.06854        -0.002087      0.001087      0.021977
      3.26569     -1.53420     -0.91443         0.000000     -0.179200      0.236300
      7.61993     -1.54564     -0.89803         0.001794     -0.026443      0.016609
      3.26569     -7.56689     -0.89803         0.000000     -0.024179      0.015205
      7.61993      4.47561     -0.89803        -0.001794     -0.026443      0.016609
      3.26569     -4.47561     -0.89803         0.000000      0.034157      0.020410
      7.61993     -4.47561     -0.89803         0.004258      0.021576      0.017841
      3.26569      1.54564     -0.89803         0.000000      0.025037      0.016681
      7.61993      1.54564     -0.89803        -0.004258      0.021576      0.017841
      1.08856     -7.56689      0.89803         0.000881     -0.023805     -0.018524
      5.44281     -7.56689      0.89803        -0.000881     -0.023805     -0.018524
      1.08856     -1.54564      0.89803         0.005903     -0.022752     -0.027174
      5.44281     -1.54564      0.89803        -0.005903     -0.022752     -0.027174
      1.08856    -10.49686      0.89803         0.004716      0.026397     -0.015571
      5.44281      1.54564      0.89803        -0.004716      0.026397     -0.015571
      1.08856     -4.47561      0.89803         0.009794      0.027577     -0.015671
      5.44281     -4.47561      0.89803        -0.009794      0.027577     -0.015671
      1.08856     -6.02125     -1.07452         0.002342      0.000674     -0.009633
      5.44281     -6.02125     -1.07452        -0.002342      0.000674     -0.009633
      1.08856      0.00000     -1.07452         0.000445      0.005514     -0.022621
      5.44281      0.00000     -1.07452        -0.000445      0.005514     -0.022621
      3.26569     -6.02125     -3.10285         0.000000      0.000744     -0.010866
      7.61993     -0.00000      5.52572        -0.000532      0.000251     -0.012510
      3.26569     -0.00000     -3.10285         0.000000      0.062803     -0.095665
      7.61993     -0.00000     -3.10285         0.000532      0.000251     -0.012510
      1.08856     -6.02125     -5.52572         0.000882     -0.000888      0.010624
      5.44281      0.00000      3.10285        -0.000882     -0.000888      0.010624
      1.08856     -6.02125      3.10285         0.000670      0.000771      0.013096
      5.44281     -6.02125      3.10285        -0.000670      0.000771      0.013096
 -----------------------------------------------------------------------------------
    total drift:                                0.000000     -0.001351      0.000989
```

## Frequencies at the wave vectors that the supercell holds, in THz

(0.250, 0.500, 0.500): 2.90 3.26 3.27 3.58 3.58 3.65 3.96 4.61 4.68 4.76 4.76 5.12 5.33 5.37 5.47 5.51 5.52 5.74 5.80 6.00 6.31 6.44 6.50 6.53 6.57 6.73 6.89 7.07 7.07 7.31 7.41 7.46 7.49 7.51 7.59 7.68 7.83 7.89 7.95 8.28 8.32 8.61 8.83 8.89 8.94 9.04 9.34 9.53

(0.500, 0.000, 0.000): 3.31 3.31 3.40 3.40 4.04 4.04 4.17 4.17 4.54 4.54 5.07 5.07 5.29 5.29 5.68 5.68 6.14 6.14 6.16 6.16 6.17 6.17 6.37 6.37 6.48 6.48 6.88 6.88 7.05 7.05 7.45 7.45 7.55 7.55 7.58 7.58 7.76 7.76 8.18 8.18 8.59 8.59 8.77 8.77 9.03 9.03 9.68 9.68
